# A molecule's splitting by DFT for S4: Sr2HSN

Its self-consistent runs, the preliminary ones and those for corrections included. Energies and band edges depend on the cutoff and k-points, and different programs and functionals share no zero. A gap that is reported also takes in k-points off these meshes
| Program | Functional | Cutoff (eV) | Cell | Å³/atom | k-points | Energy (eV) | Band edges on its mesh (eV) | Pressure (GPa) | Largest force (eV/Å) |
| --- | --- | --- | --- | --- | --- | --- | --- | --- | --- |
| Our DFT code | r2scan | 500 | Sr4N2H2S2 | 19.283 | 16 | −16848.31684 | 6.2751 9.1963 | 0.491 | 0.0985 |
| Our DFT code | r2scan | 500 | Sr4N2H2S2 | 19.489 | 16 | −16848.32259 | 6.1746 9.0942 | −0.002 | 0.0047 |
| Our DFT code | r2scan | 500 | Sr4N2H2S2 | 19.489 | 45 | −16848.32324 | 6.1746 9.0942 | −0.002 | 0.0056 |
| Our DFT code | r2scan | 500 | H6Sr12S6N6 | 49.636 | 4 | −50541.45324 | 0.2733 2.6080 | −0.622 | 0.0160 |
| Our DFT code | r2scan | 500 | O1H2 | 650.000 | 1 | −600.36901 | −7.5538 −0.3217 | 0.000 | 0.0192 |
| Our DFT code | r2scan | 500 | H8Sr12S6N6O1 | 45.124 | 4 | −51141.87620 | 0.5545 2.7277 | −0.638 | 0.2628 |
| Our DFT code | r2scan | 500 | H6Sr12S6N6 | 49.636 | 4 | −50541.45324 | 0.2733 2.6080 | −0.622 | 0.0163 |
| Our DFT code | r2scan | 500 | H8Sr12S6N6O1 | 45.124 | 4 | −51141.90858 | 0.5733 2.6997 | −0.642 | 0.2610 |
| Our DFT code | r2scan | 500 | H8Sr12S6N6O1 | 45.124 | 4 | −51141.95915 | 0.5933 2.6656 | −0.646 | 0.2590 |
| Our DFT code | r2scan | 500 | H8Sr12S6N6O1 | 45.124 | 4 | −51142.03772 | 0.6117 2.6333 | −0.652 | 0.3320 |
| Our DFT code | r2scan | 500 | H8Sr12S6N6O1 | 45.124 | 4 | −51142.15278 | 0.6316 2.5957 | −0.652 | 0.4417 |
| Our DFT code | r2scan | 500 | H8Sr12S6N6O1 | 45.124 | 4 | −51142.11069 | 0.6646 2.5051 | −0.500 | 3.2321 |
| Our DFT code | r2scan | 500 | H8Sr12S6N6O1 | 45.124 | 4 | −51142.00511 | 0.6712 2.4517 | −0.419 | 4.6422 |
| Our DFT code | r2scan | 500 | H8Sr12S6N6O1 | 45.124 | 4 | −51141.91167 | 0.6533 2.4260 | −0.382 | 5.9082 |
| Our DFT code | r2scan | 500 | H8Sr12S6N6O1 | 45.124 | 4 | −51141.79958 | 0.5927 2.4901 | −0.299 | 6.9180 |
| Our DFT code | r2scan | 500 | H8Sr12S6N6O1 | 45.124 | 4 | −51141.81246 | 0.5144 2.5813 | −0.342 | 7.6101 |
| Our DFT code | r2scan | 500 | H8Sr12S6N6O1 | 45.124 | 4 | −51142.32197 | 0.4454 2.7002 | −0.580 | 0.5357 |
| Our DFT code | r2scan | 500 | H8Sr12S6N6O1 | 45.124 | 4 | −51142.46742 | 0.3517 2.7565 | −0.551 | 0.4128 |
| Our DFT code | r2scan | 500 | H8Sr12S6N6O1 | 45.124 | 4 | −51142.62282 | 0.2527 2.6995 | −0.551 | 0.2074 |
| Our DFT code | r2scan | 500 | H8Sr12S6N6O1 | 45.124 | 4 | −51143.10880 | 0.0621 2.5244 | −0.571 | 0.7999 |
| Our DFT code | r2scan | 500 | H8Sr12S6N6O1 | 45.124 | 4 | −51142.02234 | 0.5640 2.5121 | −0.649 | 3.2005 |
| Our DFT code | r2scan | 500 | H8Sr12S6N6O1 | 45.124 | 4 | −51141.94648 | 0.5123 2.5418 | −0.761 | 2.0681 |
| Our DFT code | r2scan | 500 | H8Sr12S6N6O1 | 45.124 | 4 | −51142.20594 | 0.5983 2.5377 | −0.647 | 0.7214 |
| Our DFT code | r2scan | 500 | H8Sr12S6N6O1 | 45.124 | 4 | −51142.23048 | 0.5702 2.5263 | −0.604 | 0.3676 |
| Our DFT code | r2scan | 500 | H8Sr12S6N6O1 | 45.124 | 4 | −51142.22913 | 0.5871 2.5054 | −0.611 | 0.0750 |
| Our DFT code | r2scan | 500 | H8Sr12S6N6O1 | 45.124 | 4 | −51142.22840 | 0.5872 2.4970 | −0.614 | 0.3127 |
| Our DFT code | r2scan | 500 | H8Sr12S6N6O1 | 45.124 | 4 | −51142.22738 | 0.5920 2.4948 | −0.610 | 0.0929 |
| Our DFT code | r2scan | 500 | H8Sr12S6N6O1 | 45.124 | 4 | −51142.22719 | 0.5968 2.4757 | −0.628 | 0.3830 |
| Our DFT code | r2scan | 500 | H8Sr12S6N6O1 | 45.124 | 4 | −51142.22713 | 0.6007 2.4779 | −0.622 | 0.2165 |
| Our DFT code | r2scan | 500 | H8Sr12S6N6O1 | 45.124 | 4 | −51142.22914 | 0.6016 2.4714 | −0.607 | 0.0740 |
| Our DFT code | r2scan | 500 | H8Sr12S6N6O1 | 45.124 | 4 | −51142.22969 | 0.5954 2.4489 | −0.626 | 0.7277 |
| Our DFT code | r2scan | 500 | H8Sr12S6N6O1 | 45.124 | 4 | −51142.23361 | 0.6044 2.4609 | −0.609 | 0.1279 |
| Our DFT code | r2scan | 500 | H8Sr12S6N6O1 | 45.124 | 4 | −51142.23589 | 0.6002 2.4624 | −0.606 | 0.0587 |
| Our DFT code | r2scan | 500 | H8Sr12S6N6O1 | 45.124 | 4 | −51142.23723 | 0.5861 2.4513 | −0.617 | 0.5063 |
| Our DFT code | r2scan | 500 | H8Sr12S6N6O1 | 45.124 | 4 | −51142.23879 | 0.5890 2.4637 | −0.597 | 0.1794 |
| Our DFT code | r2scan | 500 | H8Sr12S6N6O1 | 45.124 | 4 | −51142.23807 | 0.5815 2.4550 | −0.603 | 0.3651 |
| Our DFT code | r2scan | 500 | H8Sr12S6N6O1 | 45.124 | 4 | −51142.23981 | 0.5787 2.4618 | −0.596 | 0.1266 |
| Our DFT code | r2scan | 500 | H8Sr12S6N6O1 | 45.124 | 4 | −51142.24030 | 0.5710 2.4626 | −0.601 | 0.1747 |
| Our DFT code | r2scan | 500 | H8Sr12S6N6O1 | 45.124 | 4 | −51142.24069 | 0.5655 2.4750 | −0.620 | 0.1059 |
| Our DFT code | r2scan | 500 | H8Sr12S6N6O1 | 45.124 | 4 | −51142.24172 | 0.5597 2.4704 | −0.614 | 0.1216 |
| Our DFT code | r2scan | 500 | H8Sr12S6N6O1 | 45.124 | 4 | −51142.24212 | 0.5586 2.4735 | −0.606 | 0.0801 |
| Our DFT code | r2scan | 500 | H8Sr12S6N6O1 | 45.124 | 4 | −51142.24215 | 0.5422 2.4812 | −0.608 | 0.2947 |
| Our DFT code | r2scan | 500 | H8Sr12S6N6O1 | 45.124 | 4 | −51141.90601 | 0.5046 2.7495 | −0.640 | 0.2683 |
| Our DFT code | r2scan | 500 | H8Sr12S6N6O1 | 45.124 | 4 | −51141.96936 | 0.5360 2.6961 | −0.677 | 0.1687 |
| Our DFT code | r2scan | 500 | H8Sr12S6N6O1 | 45.124 | 4 | −51142.08568 | 0.5557 2.6744 | −0.715 | 0.2329 |
| Our DFT code | r2scan | 500 | H8Sr12S6N6O1 | 45.124 | 4 | −51142.27579 | 0.5717 2.6598 | −0.724 | 0.2560 |
| Our DFT code | r2scan | 500 | H8Sr12S6N6O1 | 45.124 | 4 | −51142.41524 | 0.5491 2.6970 | −0.650 | 0.3015 |
| Our DFT code | r2scan | 500 | H8Sr12S6N6O1 | 45.124 | 4 | −51142.50129 | 0.4908 2.7751 | −0.625 | 0.2079 |
| Our DFT code | r2scan | 500 | H8Sr12S6N6O1 | 45.124 | 4 | −51142.54654 | 0.4477 2.7994 | −0.585 | 0.1165 |
| Our DFT code | r2scan | 500 | H8Sr12S6N6O1 | 45.124 | 4 | −51142.50493 | 0.4623 2.7853 | −0.591 | 0.1524 |
| Our DFT code | r2scan | 500 | H8Sr12S6N6O1 | 45.124 | 4 | −51142.37831 | 0.5104 2.6964 | −0.641 | 0.2285 |
| Our DFT code | r2scan | 500 | H8Sr12S6N6O1 | 45.124 | 4 | −51142.16713 | 0.6215 2.4248 | −0.580 | 0.4392 |
| Our DFT code | r2scan | 500 | H8Sr12S6N6O1 | 45.124 | 4 | −51141.90514 | 0.6897 2.1542 | −0.467 | 0.6194 |
| Our DFT code | r2scan | 500 | H8Sr12S6N6O1 | 45.124 | 4 | −51138.82814 |  | −0.678 | 1.4099 |
| Our DFT code | r2scan | 500 | H8Sr12S6N6O1 | 45.124 | 4 | −51139.18584 | 0.3010 0.8483 | −0.513 | 7.1982 |
| Our DFT code | r2scan | 500 | H8Sr12S6N6O1 | 45.124 | 4 | −51142.44009 | 0.2013 2.5993 | −0.467 | 1.9754 |
| Our DFT code | r2scan | 500 | H8Sr12S6N6O1 | 45.124 | 4 | −51139.09251 |  | −0.728 | 1.8537 |
| Our DFT code | r2scan | 500 | H8Sr12S6N6O1 | 45.124 | 4 | −51139.90417 |  | −0.819 | 3.7237 |
| Our DFT code | r2scan | 500 | H8Sr12S6N6O1 | 45.124 | 4 | −51140.54347 | 0.6202 1.3198 | −0.807 | 4.6487 |
| Our DFT code | r2scan | 500 | H8Sr12S6N6O1 | 45.124 | 4 | −51140.89131 | 0.6491 1.5964 | −0.795 | 4.7471 |
| Our DFT code | r2scan | 500 | H8Sr12S6N6O1 | 45.124 | 4 | −51141.32574 | 0.6695 1.9118 | −0.739 | 3.9033 |
| Our DFT code | r2scan | 500 | H8Sr12S6N6O1 | 45.124 | 4 | −51141.66424 | 0.6682 2.1698 | −0.569 | 1.3210 |
| Our DFT code | r2scan | 500 | H8Sr12S6N6O1 | 45.124 | 4 | −51141.82163 | 0.6392 2.2046 | −0.501 | 2.1319 |
| Our DFT code | r2scan | 500 | H8Sr12S6N6O1 | 45.124 | 4 | −51141.89532 | 0.6155 2.3130 | −0.435 | 0.6601 |
| Our DFT code | r2scan | 500 | H8Sr12S6N6O1 | 45.124 | 4 | −51141.92122 | 0.5999 2.3486 | −0.469 | 0.3698 |
| Our DFT code | r2scan | 500 | H8Sr12S6N6O1 | 45.124 | 4 | −51141.95542 | 0.5912 2.3628 | −0.497 | 0.5254 |
| Our DFT code | r2scan | 500 | H8Sr12S6N6O1 | 45.124 | 4 | −51141.96011 | 0.5839 2.3952 | −0.500 | 0.4579 |
| Our DFT code | r2scan | 500 | H8Sr12S6N6O1 | 45.124 | 4 | −51141.94618 | 0.5732 2.4383 | −0.485 | 0.2919 |
| Our DFT code | r2scan | 500 | H8Sr12S6N6O1 | 45.124 | 4 | −51141.94654 | 0.5615 2.4739 | −0.485 | 0.4298 |
| Our DFT code | r2scan | 500 | H8Sr12S6N6O1 | 45.124 | 4 | −51141.93762 | 0.5406 2.5156 | −0.548 | 1.5071 |
| Our DFT code | r2scan | 500 | H8Sr12S6N6O1 | 45.124 | 4 | −51141.96757 | 0.5385 2.5534 | −0.543 | 0.8836 |
| Our DFT code | r2scan | 500 | H8Sr12S6N6O1 | 45.124 | 4 | −51141.97600 | 0.5269 2.6068 | −0.477 | 0.8659 |
| Our DFT code | r2scan | 500 | H8Sr12S6N6O1 | 45.124 | 4 | −51141.99860 | 0.5019 2.6579 | −0.574 | 1.4375 |
| Our DFT code | r2scan | 500 | H8Sr12S6N6O1 | 45.124 | 4 | −51142.03101 | 0.4966 2.6809 | −0.560 | 0.5339 |
| Our DFT code | r2scan | 500 | H8Sr12S6N6O1 | 45.124 | 4 | −51142.06012 | 0.4868 2.7072 | −0.529 | 0.3119 |
| Our DFT code | r2scan | 500 | H8Sr12S6N6O1 | 45.124 | 4 | −51142.07107 | 0.4805 2.7110 | −0.568 | 0.5358 |
| Our DFT code | r2scan | 500 | H8Sr12S6N6O1 | 45.124 | 4 | −51142.06853 | 0.4871 2.7054 | −0.553 | 0.1943 |
| Our DFT code | r2scan | 500 | H8Sr12S6N6O1 | 45.124 | 4 | −51141.89195 | 0.5501 2.7331 | −0.642 | 0.2639 |
| Our DFT code | r2scan | 500 | H8Sr12S6N6O1 | 45.124 | 4 | −51141.94790 | 0.6111 2.6093 | −0.665 | 0.1659 |
| Our DFT code | r2scan | 500 | H8Sr12S6N6O1 | 45.124 | 4 | −51142.04226 | 0.6328 2.5587 | −0.694 | 0.1777 |
| Our DFT code | r2scan | 500 | H8Sr12S6N6O1 | 45.124 | 4 | −51142.15918 | 0.6522 2.4955 | −0.699 | 0.1999 |
| Our DFT code | r2scan | 500 | H8Sr12S6N6O1 | 45.124 | 4 | −51142.31792 | 0.5877 2.6272 | −0.669 | 0.2153 |
| Our DFT code | r2scan | 500 | H8Sr12S6N6O1 | 45.124 | 4 | −51142.46202 | 0.4929 2.7715 | −0.610 | 0.1773 |
| Our DFT code | r2scan | 500 | H8Sr12S6N6O1 | 45.124 | 4 | −51142.49963 | 0.4546 2.7851 | −0.582 | 0.1241 |
| Our DFT code | r2scan | 500 | H8Sr12S6N6O1 | 45.124 | 4 | −51142.47617 | 0.4582 2.7867 | −0.581 | 0.1631 |
| Our DFT code | r2scan | 500 | H8Sr12S6N6O1 | 45.124 | 4 | −51142.37080 | 0.5084 2.7474 | −0.642 | 0.2302 |
| Our DFT code | r2scan | 500 | H8Sr12S6N6O1 | 45.124 | 4 | −51142.10819 | 0.6321 2.4428 | −0.585 | 0.3372 |
| Our DFT code | r2scan | 500 | H8Sr12S6N6O1 | 45.124 | 4 | −51141.77391 | 0.7533 2.0724 | −0.543 | 1.0671 |
| Our DFT code | r2scan | 500 | H8Sr12S6N6O1 | 45.124 | 4 | −51138.71046 |  | −0.639 | 2.7802 |
| Our DFT code | r2scan | 500 | H8Sr12S6N6O1 | 45.124 | 4 | −51139.54732 | 0.2879 1.2705 | −0.501 | 7.4456 |
| Our DFT code | r2scan | 500 | H8Sr12S6N6O1 | 45.124 | 4 | −51142.85755 | 0.2230 2.6230 | −0.502 | 0.9877 |
| Our DFT code | r2scan | 500 | H8Sr12S6N6O1 | 45.124 | 4 | −51139.10438 |  | −0.763 | 2.0415 |
| Our DFT code | r2scan | 500 | H8Sr12S6N6O1 | 45.124 | 4 | −51139.79629 | 0.5005 1.0129 | −0.855 | 3.4686 |
| Our DFT code | r2scan | 500 | H8Sr12S6N6O1 | 45.124 | 4 | −51140.19463 | 0.5550 1.2917 | −0.850 | 4.1359 |
| Our DFT code | r2scan | 500 | H8Sr12S6N6O1 | 45.124 | 4 | −51140.91177 | 0.6243 1.7988 | −0.809 | 4.5782 |
| Our DFT code | r2scan | 500 | H8Sr12S6N6O1 | 45.124 | 4 | −51141.50700 | 0.6660 2.1885 | −0.626 | 2.5159 |
| Our DFT code | r2scan | 500 | H8Sr12S6N6O1 | 45.124 | 4 | −51141.72813 | 0.6630 2.1833 | −0.574 | 1.7904 |
| Our DFT code | r2scan | 500 | H8Sr12S6N6O1 | 45.124 | 4 | −51141.67715 | 0.6400 2.3784 | −0.281 | 4.9380 |
| Our DFT code | r2scan | 500 | H8Sr12S6N6O1 | 45.124 | 4 | −51141.88561 | 0.6314 2.3609 | −0.491 | 0.7249 |
| Our DFT code | r2scan | 500 | H8Sr12S6N6O1 | 45.124 | 4 | −51141.90601 | 0.6341 2.3834 | −0.534 | 0.4348 |
| Our DFT code | r2scan | 500 | H8Sr12S6N6O1 | 45.124 | 4 | −51141.91808 | 0.6249 2.4065 | −0.577 | 0.5723 |
| Our DFT code | r2scan | 500 | H8Sr12S6N6O1 | 45.124 | 4 | −51141.92326 | 0.6293 2.4142 | −0.556 | 0.3912 |
| Our DFT code | r2scan | 500 | H8Sr12S6N6O1 | 45.124 | 4 | −51141.93116 | 0.6275 2.4529 | −0.580 | 0.4086 |
| Our DFT code | r2scan | 500 | H8Sr12S6N6O1 | 45.124 | 4 | −51141.94001 | 0.6153 2.4651 | −0.570 | 0.3069 |
| Our DFT code | r2scan | 500 | H8Sr12S6N6O1 | 45.124 | 4 | −51141.94766 | 0.6117 2.4909 | −0.579 | 0.2086 |
| Our DFT code | r2scan | 500 | H8Sr12S6N6O1 | 45.124 | 4 | −51141.95630 | 0.6129 2.5172 | −0.577 | 0.2734 |
| Our DFT code | r2scan | 500 | H8Sr12S6N6O1 | 45.124 | 4 | −51141.96139 | 0.6043 2.5224 | −0.589 | 0.1411 |
| Our DFT code | r2scan | 500 | H8Sr12S6N6O1 | 45.124 | 4 | −51141.96081 | 0.6051 2.5043 | −0.596 | 0.2258 |
| Our DFT code | r2scan | 500 | H8Sr12S6N6O1 | 45.124 | 4 | −51141.95865 | 0.6004 2.5210 | −0.581 | 0.9071 |
| Our DFT code | r2scan | 500 | H8Sr12S6N6O1 | 45.124 | 4 | −51141.96709 | 0.5962 2.5038 | −0.604 | 0.1525 |
| Our DFT code | r2scan | 500 | H8Sr12S6N6O1 | 45.124 | 4 | −51141.97303 | 0.5913 2.4793 | −0.612 | 0.1616 |
| Our DFT code | r2scan | 500 | H8Sr12S6N6O1 | 45.124 | 4 | −51141.98456 | 0.5697 2.4951 | −0.624 | 0.4379 |
| Our DFT code | r2scan | 500 | H8Sr12S6N6O1 | 45.124 | 4 | −51142.54614 | 0.4497 2.7983 | −0.588 | 0.1223 |
| Our DFT code | r2scan | 500 | H8Sr12S6N6O1 | 45.124 | 4 | −51142.55007 | 0.4453 2.7994 | −0.583 | 0.1129 |
| Our DFT code | r2scan | 500 | H8Sr12S6N6O1 | 45.124 | 4 | −51142.49920 | 0.4619 2.7921 | −0.581 | 0.1404 |
| Our DFT code | r2scan | 500 | H8Sr12S6N6O1 | 45.124 | 4 | −51142.54195 | 0.2440 2.6256 | −0.575 | 0.0938 |
| Our DFT code | r2scan | 500 | H8Sr12S6N6O1 | 45.124 | 4 | −51142.47614 | 0.4520 2.7620 | −0.578 | 0.1546 |
| Our DFT code | r2scan | 500 | H8Sr12S6N6O1 | 45.124 | 4 | −51142.56515 | 0.4024 2.7799 | −0.576 | 0.0749 |
| Our DFT code | r2scan | 500 | H8Sr12S6N6O1 | 45.124 | 4 | −51142.56521 | 0.4060 2.7823 | −0.578 | 0.0764 |
| Our DFT code | r2scan | 500 | H8Sr12S6N6O1 | 45.124 | 4 | −51143.60612 | 0.1623 2.6064 | −0.423 | 0.2953 |
| Our DFT code | r2scan | 500 | H8Sr12S6N6O1 | 45.124 | 8 | −51142.57953 | 0.4048 2.7818 | −0.582 | 0.0783 |
| Our DFT code | r2scan | 500 | H6Sr12S6N6 | 49.636 | 6 | −50541.46829 | 0.2721 2.6074 | −0.625 | 0.0169 |
| Our DFT code | r2scan | 500 | H8Sr12S6N6O1 | 45.124 | 8 | −51143.61894 | 0.1640 2.6060 | −0.426 | 0.2975 |

Further known sources of error: the slab's atoms that were held still.
